# Excerpts of the magnetic runs: LiCrGaCuCl6 (part 2 of 3)

These runs are our DFT code's, and start from VASP's structure. Unless another functional is named they are based on r²SCAN, with a Hubbard U where the polymorph has one.

The nominal charges in LiCrGaCuCl6 are Li +1, Cr +3, Ga +1, Cu +1 and Cl -1.

Our DFT code, the lowest of the runs with spin–orbit coupling, polymorph S12. Fully relativistic potentials give this energy a zero of its own.
  R²SCAN+U gives a shell that isn't half full too little orbital moment, in an f shell by several times, so its orbital and total
  moments here are unreliable
Magnetization: |M| = 7.9980 μB,  M = (+4.0066, +3.6401, -5.8876) μB
E sigma→0 (E₀):  -41030.747893 eV
--- Hubbard shell moments (per corrected site; Tr N in electrons; μ in μ_B) ---
  shell 0 (Cr): Tr N=4.5419  μ_S=(+1.9493, +1.7709, -2.8645)  μ_L=(-0.0113, -0.0042, +0.0153)  μ=(+1.9379, +1.7667, -2.8491)
  shell 1 (Cr): Tr N=4.5432  μ_S=(+1.9501, +1.7719, -2.8658)  μ_L=(-0.0137, -0.0193, +0.0208)  μ=(+1.9364, +1.7527, -2.8450)



Our DFT code, high-frequency dielectric tensor by linear response in HSE06, polymorph S12, and the hybrid's share of exact exchange
  3.233    0.000    0.004
  0.000    3.198    0.014
  0.004    0.014    3.187
3 / trace = 3 / 9.618 = 0.312
Our DFT code warned that the k-mesh looks too coarse for this response.

On the structure relaxed in r2SCAN+EpsX+D4, polymorph S12 (20 atoms, P1, 22.545 Å³ an atom). The gaps are between the points of a coarse k-mesh, and so are upper limits
method and order              E (eV)        gap (eV)  net moment (μB)  moments (μB)
r2SCAN+EpsX+D4, lowest order  -41037.48681  5.052     8.0              Cr +3.48,+3.50
HSE06+D4, lowest order        -40968.79485  2.975     8.0              Cr +3.44,+3.47

The lowest order's own cell after that relaxation, and its moments over 0.3 μB, polymorph S12
a =   6.2373   0.0039  -0.0017  (Å; length 6.237)
b =   3.1015   5.5061  -0.0023  (Å; length 6.320)
c =   0.3813   0.4357  13.1335  (Å; length 13.146)
element  fractional position   moment (μB)
Cr       0.2764 0.9862 0.2457  +3.48
Cr       0.9385 0.6480 0.2467  +3.50

Starting structure, polymorph S13, as r²SCAN+rVV10 relaxed it
atoms  volume (Å³ an atom)
20     22.542

Our DFT code, linear response in r²SCAN+U, polymorph S13, in a first state, with U in = Cr 4.0 eV, cell repeated 2×2×1
Crystal: 80 atoms, lattice volume = 1803.320 Å³
Cr (atom 14 and its equivalents): n₀ = 4.5318, χ₀ = -0.1256 eV⁻¹, χ = -0.0930 eV⁻¹, U = 2.790 eV
Cr (atom 15 and its equivalents): n₀ = 4.5304, χ₀ = -0.1256 eV⁻¹, χ = -0.0930 eV⁻¹, U = 2.789 eV

Our DFT code, linear response in r²SCAN+U, polymorph S13, in the lowest state of the search below, with U in = Cr 2.79 eV, cell repeated 2×2×1
Crystal: 80 atoms, lattice volume = 1803.320 Å³
Cr (atom 14 and its equivalents): n₀ = 4.5657, χ₀ = -0.1369 eV⁻¹, χ = -0.0985 eV⁻¹, U = 2.848 eV
Cr (atom 15 and its equivalents): n₀ = 4.5643, χ₀ = -0.1369 eV⁻¹, χ = -0.0985 eV⁻¹, U = 2.847 eV

U by element, polymorph S13. The U used comes from the state before the last search, as the mean over that element's sites, and the last column is how far it moves when recalculated in that search's lowest state
element  U used (eV)  from             change (eV)
Cr       2.79         linear response  0.06

Occupation-matrix control in r²SCAN+U, polymorph S13, Cr with 4 electrons: 9 of 9 starts converged (the shell has 5 high-spin fillings), and the lowest 9 are listed
start                     above lowest (eV an ion)  gap (eV)  moments (μB)
↑ z2 xz yz xy, ↓ none     0.0000                    1.66      Cr +3.47,+3.47
↑ z2 xz yz x2-y2, ↓ none  0.0000                    1.66      Cr +3.47,+3.47
↑ z2 xz x2-y2 xy, ↓ none  0.0000                    1.66      Cr +3.47,+3.47
↑ z2 yz x2-y2 xy, ↓ none  0.0000                    1.66      Cr +3.47,+3.47
↑ xz yz x2-y2 xy, ↓ none  0.7663                    0.56      Cr +3.44,+3.44
↑ xz yz xy, ↓ yz          1.1724                    2.34      Cr +1.74,+1.74
↑ xz yz xy, ↓ xz          1.7158                    1.93      Cr +1.77,+1.77
↑ xz yz, ↓ xz yz          3.6225                    1.44      Cr +0.00,+0.00
↑ xz xy, ↓ xz xy          3.8447                    1.44      Cr +0.00,+0.00

Our DFT code, U-ramping in r²SCAN+U, polymorph S13 (some columns)
ramp step   1: up U = 0.0000 eV  F+E_penalty+E_count = -41046.92610539 eV  (n_scf = 22, accepted)
ramp step   2: up U = 0.2500 eV  F+E_penalty+E_count = -41046.77131242 eV  (n_scf = 11, accepted)
ramp step   3: up U = 0.5000 eV  F+E_penalty+E_count = -41046.61842966 eV  (n_scf = 11, accepted)
ramp step   4: up U = 1.0000 eV  F+E_penalty+E_count = -41046.31819501 eV  (n_scf = 11, accepted)
ramp step   5: up U = 1.5000 eV  F+E_penalty+E_count = -41046.02506017 eV  (n_scf = 11, accepted)
ramp step   6: up U = 2.2500 eV  F+E_penalty+E_count = -41045.59808788 eV  (n_scf = 12, accepted)
ramp step   7: up U = 2.7900 eV  F+E_penalty+E_count = -41045.29977019 eV  (n_scf = 11, accepted)

The routes to the ground state at that U, polymorph S13. Each is named for its start, which the run is free to leave. The fillings tried have the nominal charge's count of electrons, or one within an electron of it. Where none of them beat the state that the search began with, an element's lowest filling is that state's
route                          E (eV)        gap (eV)  moments (μB)
lowest of all                  -41045.30843  1.812     Cr +3.46,-3.46
each element's lowest filling  -41045.29976  1.66      Cr +3.47,+3.47
Our code's search              -41045.30843  1.812     Cr +3.46,-3.46
U-ramping                      -41045.29977  1.66      Cr +3.47,+3.47

Unlike fillings after relaxation of the cell and atoms in r²SCAN+U+D4, polymorph S13. The spin orders are calculated on filling 1
state      atoms  volume (Å³ an atom)  space group  E (eV)        gap (eV)  moments (μB)
filling 1  20     22.912               P1           -41047.07062  1.548     Cr +3.50,+3.50
filling 2  20     22.444               P1           -41044.7875   2.307     Cr +1.75,+1.75

The same in HSE06+D4, polymorph S13
state      E (eV)        gap (eV)  moments (μB)
filling 1  -40968.74731  2.927     Cr +3.47,+3.47
filling 2  -40966.39568  2.766     Cr +1.76,+1.75

The primitive cell to which the supercells and wavevectors below refer, and its spins, polymorph S13
a =   6.2919  -0.0036  -0.0078  (Å; length 6.292)
b =   3.0128   5.5410  -0.0076  (Å; length 6.307)
c =   0.0271   2.9509  13.1378  (Å; length 13.465)
element  fractional position   moment (μB)
Cr       0.2555 0.0569 0.7574  +3.50
Cr       0.9258 0.7251 0.7577  +3.50

Collinear spin orders in r²SCAN+U, polymorph S13: the lowest 14 of 50, each against parallel spins in its own supercell (rows of the matrix on the primitive cell)
supercell    spins     above parallel (meV a primitive cell)  gap (eV)
100/010/002  uddu      -7.251                                 1.68
100/010/001  ud        -7.251                                 1.67
111/021/002  uuuddudd  -6.295                                 1.67
100/021/002  uudduddu  -5.649                                 1.67
110/020/001  uudd      -5.317                                 1.67
101/011/002  uudd      -5.317                                 1.67
100/021/002  udduuddu  -5.139                                 1.68
103/010/004  ududdudu  -5.047                                 1.69
102/010/003  uuduud    -4.788                                 1.63
101/021/002  uuuudddd  -4.783                                 1.68
100/030/001  uuduud    -4.781                                 1.63
101/012/004  uudduudd  -4.685                                 1.67
100/030/001  ududdu    -4.429                                 1.68
102/012/003  uuuudd    -4.411                                 1.62

The order that is called the lowest from here on, polymorph S13
ud in 100/010/001
It lies 0.000 meV a primitive cell above uddu in 100/010/002, and is taken because a near-tie goes to the earlier supercell in a fixed list, and to parallel spins.

Heisenberg fit, E = −Σ J s·s′ over pairs of unit spins within 13.5 Å, polymorph S13: 50 orders, rms energy 3.799 meV, rms miss of an order that is left out 0.059 meV
pair   distance (Å)  pairs a cell  J (meV)         error (meV)
Cr–Cr  3.58–3.58     1             -0.651          0.011
Cr–Cr  3.71–3.71     2             -1.468          0.008
Cr–Cr  6.29–6.31     4             0.068           0.004
Cr–Cr  6.44–6.44     2             -0.044          0.006
Cr–Cr  7.25–7.25     1             -0.050          0.010
Cr–Cr  7.36–7.36     1             0.002           0.010
Cr–Cr  7.38–7.38     1             0.006           0.010
Cr–Cr  9.54–9.54     1             not determined
Cr–Cr  9.56–9.56     1             not determined
Cr–Cr  9.69–9.71     2             not determined
Cr–Cr  9.83–9.84     2             not determined
Cr–Cr  10.83–10.83   2             not determined
Cr–Cr  11.06–11.06   2             not determined
Cr–Cr  11.09–11.09   2             not determined
Cr–Cr  12.58–12.58   2             -0.000          0.004
Cr–Cr  12.61–12.61   2             0.001           0.004
Cr–Cr  12.88–12.88   2             0.001           0.004
Cr–Cr  13.06–13.07   2             not determined
Cr–Cr  13.16–13.18   2             not determined
Cr–Cr  13.22–13.22   1             not determined
Cr–Cr  13.36–13.36   1             not determined
Cr–Cr  13.39–13.39   1             not determined
Cr–Cr  13.47–13.47   2             -0.000          0.004

Our DFT code, HSE06, polymorph S13, the lowest order, run in supercell 100/010/002
Crystal: 40 atoms, lattice volume = 916.473 Å³
Magnetization: 0.0000 μB (182.0000 up, 182.0000 down)
Absolute magnetization: 16.4478 μB (∫|ρ↑−ρ↓|, with the PAW one-centre terms)
E sigma→0 (E₀):  -81929.486781 eV

Our DFT code, HSE06, polymorph S13, a rival (uddu in 100/010/002), run in supercell 100/010/002
Crystal: 40 atoms, lattice volume = 916.473 Å³
Magnetization: 0.0000 μB (182.0000 up, 182.0000 down)
Absolute magnetization: 16.4479 μB (∫|ρ↑−ρ↓|, with the PAW one-centre terms)
E sigma→0 (E₀):  -81929.486781 eV

That rival above the lowest order, polymorph S13. It is the closest among the orders that fit one supercell with the lowest, kept their moments before the hybrid and differ from it in the fitted pairs' alignments. The hybrid's difference is rounded to a hundredth of a meV
functional  meV a primitive cell
r²SCAN+U    -0.000
HSE06       -0.000

Classical Monte Carlo on the fitted couplings, without anisotropy, polymorph S13. Those that aren't determined keep the damped fit's own values. The order parameter m is the root of the spins' share in their strongest wavevector, and the other columns are the largest cell's. χ is from the net moment's mean square with nothing subtracted, so in a cell with a net moment it grows with the cell
T (K)  m, 512 spins  m, 1152 spins  m, 5184 spins  C (k_B a spin)  χ (μB/T a spin)  net moment / saturation  wavevector
1.12   0.888         0.901          0.903          1.06            0.0619           0.002                    0 0 0
1.48   0.735         0.854          0.841          1.02            0.0641           0.002                    0 0 0
1.97   0.705         0.801          0.809          0.97            0.0731           0.003                    0 0 0
2.43   0.659         0.736          0.705          0.99            0.0767           0.003                    0 0 0
3.23   0.633         0.626          0.662          1.07            0.0724           0.004                    0 0 0
4.28   0.611         0.543          0.491          1.05            0.0682           0.004                    0 0 0
5.3    0.541         0.558          0.376          1.49            0.074            0.005                    0 0 0
7.03   0.414         0.312          0.205          1.70            0.075            0.006                    0 0 0.125
9.33   0.235         0.171          0.095          1.37            0.0898           0.007                    0 0 0.25
11.5   0.189         0.137          0.074          0.69            0.0803           0.007                    0 0 0.125
15.3   0.161         0.115          0.060          0.40            0.0805           0.009                    0.056 0.056 0.75

Peaks in that Monte Carlo, polymorph S13
spins  peak of m's variance (K)  maximum of smoothed C (K)  its height (k_B a spin)
512    1.83                      7.03                       1.59
1152   3.15                      6.55                       1.45
5184   3.63                      6.55                       1.64
peak of m's variance for 8 sets of couplings drawn from the fit's errors, each cooled through half as many temperatures, 512 spins (K): 4.2, 3.21, 4.23, 3.22, 1.81, 3.26, 1.81, 1.82
their standard deviation (K): 1.02
m at the lowest temperature (0.312 K), from the smallest cell to the largest: 0.966, 0.967, 0.968
the largest cell's strongest wavevector at the 36 temperatures below the peak: 0 0 0 at 36
its highest m there: 0.972

The lowest order after its own relaxation in r²SCAN+U+D4, polymorph S13
state         atoms  volume (Å³ an atom)  space group  E (eV)        gap (eV)  moments (μB)
lowest order  20     22.912               P1           -41047.07777  1.692     Cr +3.49,-3.49


Our DFT code, the lowest of the runs with spin–orbit coupling, polymorph S13. Fully relativistic potentials give this energy a zero of its own.
  R²SCAN+U gives a shell that isn't half full too little orbital moment, in an f shell by several times, so its orbital and total
  moments here are unreliable
Magnetization: |M| = 0.0001 μB,  M = (-0.0001, -0.0001, -0.0000) μB
E sigma→0 (E₀):  -41030.742629 eV
--- Hubbard shell moments (per corrected site; Tr N in electrons; μ in μ_B) ---
  shell 0 (Cr): Tr N=4.5482  μ_S=(+1.6662, -2.8020, +2.1192)  μ_L=(-0.0135, +0.0235, -0.0169)  μ=(+1.6527, -2.7785, +2.1022)
  shell 1 (Cr): Tr N=4.5470  μ_S=(-1.6664, +2.8024, -2.1195)  μ_L=(+0.0142, -0.0231, +0.0170)  μ=(-1.6522, +2.7793, -2.1025)



Our DFT code, high-frequency dielectric tensor by linear response in HSE06, polymorph S13, and the hybrid's share of exact exchange
  3.240    0.035   -0.007
  0.035    3.190    0.001
 -0.007    0.001    3.066
3 / trace = 3 / 9.496 = 0.316
Our DFT code warned that the k-mesh looks too coarse for this response.

On the structure relaxed in r2SCAN+EpsX+D4, polymorph S13 (20 atoms, P1, 22.708 Å³ an atom). The gaps are between the points of a coarse k-mesh, and so are upper limits
method and order                E (eV)        gap (eV)  net moment (μB)  moments (μB)
r2SCAN+EpsX+D4, lowest order    -41037.31717  5.296     0.0              Cr +3.48,-3.48
r2SCAN+EpsX+D4, parallel spins  -41037.30711  5.064     8.0              Cr +3.49,+3.49
HSE06+D4, lowest order          -40968.80111  3.181     0.0              Cr +3.44,-3.44

The lowest order's own cell after that relaxation, and its moments over 0.3 μB, polymorph S13
a =   6.2795  -0.0010  -0.0070  (Å; length 6.279)
b =   3.0090   5.5262  -0.0136  (Å; length 6.292)
c =   0.0297   2.9272  13.0812  (Å; length 13.405)
element  fractional position   moment (μB)
Cr       0.2560 0.0546 0.7581  +3.48
Cr       0.9271 0.7238 0.7582  -3.48

Starting structure, polymorph S21, as r²SCAN+rVV10 relaxed it
atoms  volume (Å³ an atom)
40     22.609

Our DFT code, linear response in r²SCAN+U, polymorph S21, in a first state, with U in = Cr 4.0 eV, cell repeated 2×1×1
Crystal: 80 atoms, lattice volume = 1808.760 Å³
Cr (atom 28 and its equivalents): n₀ = 4.5369, χ₀ = -0.1264 eV⁻¹, χ = -0.0933 eV⁻¹, U = 2.805 eV
Cr (atom 29 and its equivalents): n₀ = 4.5275, χ₀ = -0.1273 eV⁻¹, χ = -0.0937 eV⁻¹, U = 2.820 eV
Cr (atom 30 and its equivalents): n₀ = 4.5368, χ₀ = -0.1261 eV⁻¹, χ = -0.0932 eV⁻¹, U = 2.801 eV
Cr (atom 31 and its equivalents): n₀ = 4.5296, χ₀ = -0.1273 eV⁻¹, χ = -0.0936 eV⁻¹, U = 2.825 eV

Our DFT code, linear response in r²SCAN+U, polymorph S21, in the lowest state of the search below, with U in = Cr 2.81 eV, cell repeated 2×1×1
Crystal: 80 atoms, lattice volume = 1808.760 Å³
Cr (atom 28 and its equivalents): n₀ = 4.5696, χ₀ = -0.1372 eV⁻¹, χ = -0.0986 eV⁻¹, U = 2.859 eV
Cr (atom 29 and its equivalents): n₀ = 4.5614, χ₀ = -0.1387 eV⁻¹, χ = -0.0991 eV⁻¹, U = 2.883 eV
Cr (atom 30 and its equivalents): n₀ = 4.5695, χ₀ = -0.1370 eV⁻¹, χ = -0.0985 eV⁻¹, U = 2.855 eV
Cr (atom 31 and its equivalents): n₀ = 4.5632, χ₀ = -0.1386 eV⁻¹, χ = -0.0990 eV⁻¹, U = 2.886 eV

U by element, polymorph S21. The U used comes from the state before the last search, as the mean over that element's sites, and the last column is how far it moves when recalculated in that search's lowest state
element  U used (eV)  from             change (eV)
Cr       2.81         linear response  0.06

Occupation-matrix control in r²SCAN+U, polymorph S21, Cr with 4 electrons: 9 of 9 starts converged (the shell has 5 high-spin fillings), and the lowest 9 are listed
start                     above lowest (eV an ion)  gap (eV)  moments (μB)
↑ z2 xz yz xy, ↓ none     0.0000                    1.68      Cr |m| 3.46 to 3.47
↑ z2 xz yz x2-y2, ↓ none  0.0000                    1.68      Cr |m| 3.46 to 3.47
↑ z2 yz x2-y2 xy, ↓ none  0.0000                    1.68      Cr |m| 3.46 to 3.47
↑ z2 xz x2-y2 xy, ↓ none  0.0000                    1.67      Cr |m| 3.46 to 3.47
↑ xz yz x2-y2 xy, ↓ none  0.7893                    0.50      Cr |m| 3.44 to 3.45
↑ xz yz xy, ↓ yz          1.1721                    2.34      Cr |m| 1.73 to 1.74
↑ xz yz xy, ↓ xz          1.1740                    2.42      Cr |m| 1.73 to 1.74
↑ xz yz, ↓ xz yz          3.6327                    1.47      Cr |m| 0.00 to 0.00
↑ yz xy, ↓ yz xy          3.8989                    1.39      Cr |m| 0.00 to 0.00

Our DFT code, U-ramping in r²SCAN+U, polymorph S21 (some columns)
ramp step   1: up U = 0.0000 eV  F+E_penalty+E_count = -82093.83956873 eV  (n_scf = 22, accepted)
ramp step   2: up U = 0.2500 eV  F+E_penalty+E_count = -82093.52984347 eV  (n_scf = 11, accepted)
ramp step   3: up U = 0.5000 eV  F+E_penalty+E_count = -82093.22393682 eV  (n_scf = 11, accepted)
ramp step   4: up U = 1.0000 eV  F+E_penalty+E_count = -82092.62318017 eV  (n_scf = 12, accepted)
ramp step   5: up U = 1.5000 eV  F+E_penalty+E_count = -82092.03661460 eV  (n_scf = 13, accepted)
ramp step   6: up U = 2.2500 eV  F+E_penalty+E_count = -82091.18220264 eV  (n_scf = 14, accepted)
ramp step   7: up U = 2.8100 eV  F+E_penalty+E_count = -82090.56338140 eV  (n_scf = 14, accepted)

The routes to the ground state at that U, polymorph S21. Each is named for its start, which the run is free to leave. The fillings tried have the nominal charge's count of electrons, or one within an electron of it. Where none of them beat the state that the search began with, an element's lowest filling is that state's
route                          E (eV)        gap (eV)  moments (μB)
lowest of all                  -82090.57822  1.775     Cr -3.46,+3.47,-3.46,+3.46
each element's lowest filling  -82090.56338  1.676     Cr +3.46,+3.47,+3.46,+3.47
Our code's search              -82090.57822  1.775     Cr -3.46,+3.47,-3.46,+3.46
U-ramping                      -82090.56338  1.676     Cr +3.46,+3.47,+3.46,+3.47

Unlike fillings after relaxation of the cell and atoms in r²SCAN+U+D4, polymorph S21. The spin orders are calculated on filling 1
state      atoms  volume (Å³ an atom)  space group  E (eV)        gap (eV)  moments (μB)
filling 1  40     23.013               P1           -82094.12262  1.535     Cr +3.49,+3.50,+3.49,+3.50
filling 2  40     22.6                 P1           -82089.55066  2.355     Cr +1.75,+1.74,+1.75,+1.74

The same in HSE06+D4, polymorph S21
state      E (eV)        gap (eV)  moments (μB)
filling 1  -81937.46116  2.892     Cr +3.47,+3.47,+3.47,+3.47
filling 2  -81932.75539  2.907     Cr +1.76,+1.76,+1.76,+1.76

The primitive cell to which the supercells and wavevectors below refer, and its spins, polymorph S21
a =   6.3098   0.0030   0.0070  (Å; length 6.310)
b =   3.0047   5.5484   0.0128  (Å; length 6.310)
c =   0.0766   2.6047  26.3054  (Å; length 26.434)
element  fractional position   moment (μB)
Cr       0.8024 0.1331 0.6257  +3.49
Cr       0.1280 0.4651 0.6253  +3.50
Cr       0.4485 0.6353 0.1218  +3.49
Cr       0.7739 0.9667 0.1224  +3.50

Collinear spin orders in r²SCAN+U, polymorph S21: the lowest 14 of 26, each against parallel spins in its own supercell (rows of the matrix on the primitive cell)
supercell    spins     above parallel (meV a primitive cell)  gap (eV)
100/010/002  udududdu  -11.796                                1.62
100/010/001  uddu      -11.796                                1.62
100/010/001  udud      -11.795                                1.62
100/011/002  udududdu  -8.755                                 1.63
101/011/002  udddduuu  -8.671                                 1.62
101/011/002  uduududd  -8.670                                 1.62
101/010/002  uududdud  -8.262                                 1.65
101/010/002  uuuddddu  -8.262                                 1.65
100/011/002  uuuddddu  -6.150                                 1.66
100/010/001  uudu      -6.082                                 1.55
100/010/001  uuud      -6.082                                 1.55
100/011/002  uudddduu  -6.062                                 1.66
100/011/002  uuuudddd  -6.061                                 1.66
100/010/001  uddd      -5.712                                 1.53

The order that is called the lowest from here on, polymorph S21
uddu in 100/010/001
It lies 0.001 meV a primitive cell above udududdu in 100/010/002, and is taken because a near-tie goes to the earlier supercell in a fixed list, and to parallel spins.


Our DFT code, HSE06, polymorph S21, the lowest order, run in supercell 100/010/001
Crystal: 40 atoms, lattice volume = 920.535 Å³
Magnetization: 0.0000 μB (182.0000 up, 182.0000 down)
Absolute magnetization: 16.4513 μB (∫|ρ↑−ρ↓|, with the PAW one-centre terms)
E sigma→0 (E₀):  -81929.467158 eV

Our DFT code, HSE06, polymorph S21, a rival (udud in 100/010/001), run in supercell 100/010/001
Crystal: 40 atoms, lattice volume = 920.535 Å³
Magnetization: 0.0000 μB (182.0000 up, 182.0000 down)
Absolute magnetization: 16.4513 μB (∫|ρ↑−ρ↓|, with the PAW one-centre terms)
E sigma→0 (E₀):  -81929.467157 eV

That rival above the lowest order, polymorph S21. It is the closest among the orders that fit one supercell with the lowest, kept their moments before the hybrid and differ from it in the fitted pairs' alignments. The hybrid's difference is rounded to a hundredth of a meV
functional  meV a primitive cell
r²SCAN+U    0.000
HSE06       0.000
other orders that lie below that rival in r²SCAN+U and weren't run in HSE06: 1, the nearest within 0.001 meV of the lowest

The lowest order after its own relaxation in r²SCAN+U+D4, polymorph S21
state         atoms  volume (Å³ an atom)  space group  E (eV)        gap (eV)  moments (μB)
lowest order  40     23.013               P1           -82094.13438  1.63      Cr +3.49,-3.49,-3.49,+3.49


Our DFT code, the lowest of the runs with spin–orbit coupling, polymorph S21. Fully relativistic potentials give this energy a zero of its own.
  R²SCAN+U gives a shell that isn't half full too little orbital moment, in an f shell by several times, so its orbital and total
  moments here are unreliable
Magnetization: |M| = 0.0000 μB,  M = (-0.0000, -0.0000, -0.0000) μB
E sigma→0 (E₀):  -82061.472096 eV
--- Hubbard shell moments (per corrected site; Tr N in electrons; μ in μ_B) ---
  shell 0 (Cr): Tr N=4.5510  μ_S=(+1.6387, -2.8212, -2.1229)  μ_L=(-0.0136, +0.0225, +0.0169)  μ=(+1.6251, -2.7987, -2.1060)
  shell 1 (Cr): Tr N=4.5425  μ_S=(-1.6385, +2.8208, +2.1226)  μ_L=(+0.0134, -0.0239, -0.0168)  μ=(-1.6250, +2.7969, +2.1058)
  shell 2 (Cr): Tr N=4.5512  μ_S=(-1.6382, +2.8204, +2.1223)  μ_L=(+0.0138, -0.0225, -0.0169)  μ=(-1.6245, +2.7979, +2.1055)
  shell 3 (Cr): Tr N=4.5445  μ_S=(+1.6391, -2.8219, -2.1235)  μ_L=(-0.0134, +0.0238, +0.0169)  μ=(+1.6257, -2.7982, -2.1065)



Our DFT code, high-frequency dielectric tensor by linear response in HSE06, polymorph S21, and the hybrid's share of exact exchange
  3.120    0.027    0.017
  0.027    3.118   -0.032
  0.017   -0.032    3.176
3 / trace = 3 / 9.414 = 0.319
Our DFT code warned that the k-mesh looks too coarse for this response.

On the structure relaxed in r2SCAN+EpsX+D4, polymorph S21 (40 atoms, P1, 22.836 Å³ an atom). The gaps are between the points of a coarse k-mesh, and so are upper limits
method and order                E (eV)        gap (eV)  net moment (μB)  moments (μB)
r2SCAN+EpsX+D4, lowest order    -82074.44303  5.296     0.0              Cr +3.48,-3.49,-3.48,+3.48
r2SCAN+EpsX+D4, parallel spins  -82074.42504  5.087     16.0             Cr +3.49,+3.49,+3.49,+3.49
HSE06+D4, lowest order          -81937.57338  3.114     0.0              Cr +3.44,-3.45,-3.44,+3.44

The lowest order's own cell after that relaxation, and its moments over 0.3 μB, polymorph S21
a =   6.2938   0.0062  -0.0082  (Å; length 6.294)
b =   2.9999   5.5350  -0.0052  (Å; length 6.296)
c =   0.0141   2.5471  26.2346  (Å; length 26.358)
element  fractional position   moment (μB)
Cr       0.8036 0.1361 0.6252  +3.48
Cr       0.1269 0.4676 0.6250  -3.49
Cr       0.4510 0.6381 0.1211  -3.48
Cr       0.7741 0.9693 0.1219  +3.48

Starting structure, polymorph S4, as r²SCAN+rVV10 relaxed it
atoms  volume (Å³ an atom)
20     22.456

Our DFT code, linear response in r²SCAN+U, polymorph S4, in a first state, with U in = Cr 4.0 eV, cell repeated 2×2×1
Crystal: 80 atoms, lattice volume = 1796.467 Å³
Cr (atom 14 and its equivalents): n₀ = 4.5321, χ₀ = -0.1253 eV⁻¹, χ = -0.0929 eV⁻¹, U = 2.784 eV
Cr (atom 15 and its equivalents): n₀ = 4.5331, χ₀ = -0.1256 eV⁻¹, χ = -0.0930 eV⁻¹, U = 2.791 eV

Our DFT code, linear response in r²SCAN+U, polymorph S4, in the lowest state of the search below, with U in = Cr 2.79 eV, cell repeated 2×2×1
Crystal: 80 atoms, lattice volume = 1796.467 Å³
Cr (atom 14 and its equivalents): n₀ = 4.5658, χ₀ = -0.1364 eV⁻¹, χ = -0.0983 eV⁻¹, U = 2.841 eV
Cr (atom 15 and its equivalents): n₀ = 4.5668, χ₀ = -0.1368 eV⁻¹, χ = -0.0984 eV⁻¹, U = 2.847 eV

U by element, polymorph S4. The U used comes from the state before the last search, as the mean over that element's sites, and the last column is how far it moves when recalculated in that search's lowest state
element  U used (eV)  from             change (eV)
Cr       2.79         linear response  0.05

Occupation-matrix control in r²SCAN+U, polymorph S4, Cr with 4 electrons: 9 of 9 starts converged (the shell has 5 high-spin fillings), and the lowest 9 are listed
start                     above lowest (eV an ion)  gap (eV)  moments (μB)
↑ z2 xz yz xy, ↓ none     0.0000                    1.69      Cr +3.47,+3.47
↑ z2 xz x2-y2 xy, ↓ none  0.0000                    1.69      Cr +3.47,+3.47
↑ xz yz x2-y2 xy, ↓ none  0.7962                    0.52      Cr +3.44,+3.44
↑ xz yz xy, ↓ xz          1.1794                    2.31      Cr +1.74,+1.74
↑ z2 xz yz x2-y2, ↓ none  1.3000                    0.39      Cr +3.41,+3.41
↑ z2 yz x2-y2 xy, ↓ none  1.4113                    0.11      Cr +3.44,+3.44
↑ xz yz xy, ↓ yz          1.7367                    1.89      Cr +1.77,+1.77
↑ xz yz, ↓ xz yz          3.6337                    1.44      Cr +0.00,+0.00
↑ yz xy, ↓ yz xy          3.8811                    1.43      Cr +0.00,+0.00

Our DFT code, U-ramping in r²SCAN+U, polymorph S4 (some columns)
ramp step   1: up U = 0.0000 eV  F+E_penalty+E_count = -41046.94365762 eV  (n_scf = 22, accepted)
ramp step   2: up U = 0.2500 eV  F+E_penalty+E_count = -41046.78864825 eV  (n_scf = 11, accepted)
ramp step   3: up U = 0.5000 eV  F+E_penalty+E_count = -41046.63554505 eV  (n_scf = 11, accepted)
ramp step   4: up U = 1.0000 eV  F+E_penalty+E_count = -41046.33486006 eV  (n_scf = 11, accepted)
ramp step   5: up U = 1.5000 eV  F+E_penalty+E_count = -41046.04126430 eV  (n_scf = 11, accepted)
ramp step   6: up U = 2.2500 eV  F+E_penalty+E_count = -41045.61358223 eV  (n_scf = 13, accepted)
ramp step   7: up U = 2.7900 eV  F+E_penalty+E_count = -41045.31473916 eV  (n_scf = 13, accepted)

The routes to the ground state at that U, polymorph S4. Each is named for its start, which the run is free to leave. The fillings tried have the nominal charge's count of electrons, or one within an electron of it. Where none of them beat the state that the search began with, an element's lowest filling is that state's
route                          E (eV)        gap (eV)  moments (μB)
lowest of all                  -41045.32364  1.853     Cr +3.46,-3.46
each element's lowest filling  -41045.31474  1.693     Cr +3.47,+3.47
Our code's search              -41045.32364  1.853     Cr +3.46,-3.46
U-ramping                      -41045.31474  1.693     Cr +3.47,+3.47

Unlike fillings after relaxation of the cell and atoms in r²SCAN+U+D4, polymorph S4. The spin orders are calculated on filling 1
state      atoms  volume (Å³ an atom)  space group  E (eV)        gap (eV)  moments (μB)
filling 1  20     22.86                P1           -41047.09342  1.574     Cr +3.50,+3.50
filling 2  20     22.417               P1           -41044.79383  2.316     Cr +1.75,+1.75

The same in HSE06+D4, polymorph S4
state      E (eV)        gap (eV)  moments (μB)
filling 1  -40968.77885  2.95      Cr +3.47,+3.47
filling 2  -40966.42096  2.783     Cr +1.76,+1.76

The primitive cell to which the supercells and wavevectors below refer, and its spins, polymorph S4
a =   6.2898   0.0018   0.0112  (Å; length 6.290)
b =  -3.0004   5.5428  -0.0069  (Å; length 6.303)
c =  -1.6488  -2.5342  13.1100  (Å; length 13.454)
element  fractional position   moment (μB)
Cr       0.8117 0.7046 0.7572  +3.50
Cr       0.4827 0.0353 0.7576  +3.50

Collinear spin orders in r²SCAN+U, polymorph S4: the lowest 14 of 50, each against parallel spins in its own supercell (rows of the matrix on the primitive cell)
supercell    spins     above parallel (meV a primitive cell)  gap (eV)
100/010/001  ud        -7.334                                 1.71
100/010/002  uddu      -7.334                                 1.71
110/021/002  udduuddu  -6.424                                 1.69
400/010/001  ududdudu  -5.811                                 1.70
100/021/002  uuduuddd  -5.714                                 1.70
110/020/001  uddu      -5.494                                 1.69
101/011/002  uddu      -5.493                                 1.69
100/021/002  ududdudu  -5.234                                 1.70
100/012/003  uuuddd    -5.172                                 1.70
400/010/001  uuuddddu  -5.151                                 1.71
120/040/001  ududdudu  -4.878                                 1.70
100/012/003  uuuddu    -4.858                                 1.66
201/011/002  uudduddu  -4.775                                 1.70
100/012/003  ududdu    -4.520                                 1.71

The order that is called the lowest from here on, polymorph S4
ud in 100/010/001

Heisenberg fit, E = −Σ J s·s′ over pairs of unit spins within 13.5 Å, polymorph S4: 50 orders, rms energy 3.965 meV, rms miss of an order that is left out 0.061 meV
pair   distance (Å)  pairs a cell  J (meV)         error (meV)
Cr–Cr  3.57–3.57     1             -0.618          0.011
Cr–Cr  3.71–3.71     2             -1.514          0.007
Cr–Cr  6.29–6.30     4             0.069           0.004
Cr–Cr  6.45–6.45     2             -0.049          0.006
Cr–Cr  7.25–7.25     1             -0.035          0.010
Cr–Cr  7.36–7.36     1             0.005           0.010
Cr–Cr  7.38–7.38     1             0.007           0.009
Cr–Cr  9.53–9.55     2             not determined
Cr–Cr  9.69–9.71     2             not determined
Cr–Cr  9.84–9.84     2             not determined
Cr–Cr  10.82–10.82   2             not determined
Cr–Cr  11.07–11.07   2             not determined
Cr–Cr  11.09–11.09   2             not determined
Cr–Cr  12.58–12.58   2             not determined
Cr–Cr  12.61–12.61   2             not determined
Cr–Cr  12.89–12.89   2             not determined
Cr–Cr  13.05–13.07   2             not determined
Cr–Cr  13.18–13.18   1             not determined
Cr–Cr  13.21–13.21   1             not determined
Cr–Cr  13.23–13.25   2             not determined
Cr–Cr  13.37–13.37   1             not determined
Cr–Cr  13.39–13.39   1             not determined
Cr–Cr  13.45–13.45   2             not determined
